# Phonons of Ti5Si3 in DFT: Ba4Ti3Si3

Calculated with VASP (r²SCAN+rVV10) and phonopy.

## The displacements

| Run | Atom | Displacement (Å) | Energy above the undisplaced cell (meV) | Restoring force over displacement (eV/Å²) | Electronic steps |
| --- | --- | --- | --- | --- | --- |
| 1 | Si 1 | 0.0136 −0.0078 −0.0124 | 2.65 | 10.521 | 17 |
| 2 | Ti 37 | 0.0136 −0.0078 −0.0124 | 2.84 | 14.016 | 17 |
| 3 | Ti 61 | 0.0136 −0.0078 −0.0124 | 1.26 | 8.350 | 17 |
| 4 | Si 1 | −0.0136 0.0078 0.0124 | 1.61 | 10.491 | 17 |
| 5 | Ti 37 | −0.0136 0.0078 0.0124 | 2.82 | 14.015 | 17 |
| 6 | Ti 61 | −0.0136 0.0078 0.0124 | 2.10 | 8.188 | 17 |

## The run that the report quotes

```
DAV:  11    -0.128582850779E+04   -0.20918E-03   -0.41059E-03 26096   0.214E-01    0.739E-02
DAV:  12    -0.128582868338E+04   -0.17560E-03   -0.15235E-03 25688   0.124E-01    0.564E-02
DAV:  13    -0.128582868924E+04   -0.58602E-05   -0.54261E-04 25048   0.863E-02    0.349E-02
DAV:  14    -0.128582869860E+04   -0.93591E-05   -0.22278E-04 20832   0.426E-02    0.275E-02
DAV:  15    -0.128582869262E+04    0.59796E-05   -0.91986E-05 16568   0.351E-02    0.127E-02
DAV:  16    -0.128582869409E+04   -0.14661E-05   -0.41365E-05 13136   0.222E-02    0.734E-03
DAV:  17    -0.128582869442E+04   -0.33119E-06   -0.19991E-05 11960   0.188E-02
   1 F= -.12858287E+04 E0= -.12856978E+04  d E =-.261748E+00
```

```
  FREE ENERGIE OF THE ION-ELECTRON SYSTEM (eV)
  ---------------------------------------------------
  free  energy   TOTEN  =     -1285.82869442 eV

  energy  without entropy=    -1285.56694665  energy(sigma->0) =    -1285.69782053
 POSITION                                       TOTAL-FORCE (eV/Angst)
 -----------------------------------------------------------------------------------
      0.80410     -6.43843     -3.82673        -0.031862     -0.002385      0.002015
      0.80410     -6.43843     -8.92905        -0.020928      0.024250      0.017213
     -6.63036     -6.43843     -3.82673        -0.031012      0.000234      0.000069
     -6.63036     -6.43843     -8.92905        -0.032051      0.000481     -0.000147
      8.23855     -6.43843     -3.82673        -0.031298      0.000083     -0.000273
      8.23855     -6.43843     -8.92905        -0.031028      0.000223      0.000124
      2.26066     -8.96127     -1.27558        -0.069643     -0.019944      0.036891
      2.26066     -8.96127     -6.37789        -0.013756     -0.027112      0.002210
     -5.17379     -8.96127     -1.27558        -0.015948     -0.027046     -0.000059
     -5.17379     -8.96127     -6.37789        -0.015363     -0.027234     -0.000197
     -1.45657     -2.52285     -1.27558        -0.015423     -0.026520     -0.000053
     -1.45657     -2.52285     -6.37789        -0.015711     -0.027251      0.000366
      2.26066     -3.91558     -1.27558        -0.014657      0.026388      0.000330
      2.26066     -3.91558     -6.37789        -0.015503      0.026919     -0.000273
     -5.17379     -3.91558     -1.27558        -0.016145      0.027631      0.000294
     -5.17379     -3.91558     -6.37789        -0.015747      0.026838      0.000223
     -1.45657    -10.35401     -1.27558        -0.007017      0.036053      0.003465
     -1.45657    -10.35401     -6.37789        -0.017136      0.026870      0.001103
      1.45657     -2.52285     -3.82673         0.015802     -0.027125     -0.000173
      1.45657     -2.52285     -8.92905         0.015576     -0.026828     -0.000045
      5.17379     -8.96127     -3.82673         0.015725     -0.027200     -0.000839
      5.17379     -8.96127     -8.92905         0.015207     -0.027810     -0.000175
     -2.26066     -8.96127     -3.82673         0.016748     -0.026726      0.001012
     -2.26066     -8.96127     -8.92905        -0.036166     -0.034905      0.032342
      1.45657    -10.35401     -3.82673         0.013532      0.027641      0.000813
      1.45657    -10.35401     -8.92905         0.005362      0.042378     -0.017583
      5.17379     -3.91558     -3.82673         0.015720      0.027210     -0.000187
      5.17379     -3.91558     -8.92905         0.015547      0.026550      0.000227
     -2.26066     -3.91558     -3.82673         0.015826      0.027151     -0.000426
     -2.26066     -3.91558     -8.92905         0.016359      0.027833      0.000537
     -0.80410     -6.43843     -1.27558         0.026149      0.010914     -0.010952
     -0.80410     -6.43843     -6.37789         0.031159      0.002477      0.002042
     -8.23855     -6.43843     -1.27558         0.030740      0.000039      0.000592
     -8.23855     -6.43843     -6.37789         0.031014     -0.000042      0.000190
      6.63036     -6.43843     -1.27558         0.030924     -0.000265      0.000208
      6.63036     -6.43843     -6.37789         0.031305      0.000034      0.000310
     -0.01357     -8.57674    -10.19220         0.170409     -0.098582     -0.202881
      0.00000     -8.58457     -5.10231        -0.001303      0.000633     -0.020218
      3.71723     -2.14614      0.00000        -0.000071      0.000728      0.000292
      3.71723     -2.14614     -5.10231         0.000014      0.000961     -0.000556
     -3.71723     -2.14614      0.00000        -0.000795      0.000244      0.000113
     -3.71723     -2.14614     -5.10231        -0.000767     -0.000342     -0.000415
     -0.00000     -4.29229     -2.55116        -0.000185     -0.000890      0.000610
     -0.00000     -4.29229     -7.65347         0.000545      0.000919      0.001617
     -7.43446     -4.29229     -2.55116        -0.001296     -0.000389     -0.000312
     -7.43446     -4.29229     -7.65347        -0.000151      0.000430      0.001369
      7.43446     -4.29229     -2.55116        -0.000345     -0.000267     -0.000233
      7.43446     -4.29229     -7.65347        -0.000346      0.000706      0.001120
     -0.00000     -4.29229      0.00000        -0.001310      0.000899      0.000691
     -0.00000     -4.29229     -5.10231        -0.000507      0.000041      0.000959
     -7.43446     -4.29229      0.00000        -0.002609      0.001767      0.000376
     -7.43446     -4.29229     -5.10231        -0.000428      0.000482      0.001002
      7.43446     -4.29229      0.00000        -0.001345     -0.000063     -0.000164
      7.43446     -4.29229     -5.10231        -0.000147     -0.000133      0.000783
      0.00000     -8.58457     -2.55116        -0.004870      0.002576      0.052424
      0.00000     -8.58457     -7.65347        -0.004821      0.002674      0.056531
      3.71723     -2.14614     -2.55116         0.000349      0.001524     -0.000269
      3.71723     -2.14614     -7.65347         0.000063      0.001379      0.000249
     -3.71723     -2.14614     -2.55116        -0.001248     -0.000463     -0.000672
     -3.71723     -2.14614     -7.65347        -0.001126     -0.000618      0.000637
     -1.85763     -6.43843     -3.82673         0.023287     -0.002381     -0.000901
     -1.85763     -6.43843     -8.92905         0.013970      0.001867      0.002425
     -9.29208     -6.43843     -3.82673         0.021740      0.003959     -0.000551
     -9.29208     -6.43843     -8.92905         0.020632      0.003482     -0.000330
      5.57683     -6.43843     -3.82673         0.021193     -0.000651     -0.000349
      5.57683     -6.43843     -8.92905         0.021405     -0.000844     -0.000161
      0.92980    -11.26639     -1.27558         0.008778      0.024540      0.002958
      0.92980    -11.26639     -6.37789         0.013705      0.015249      0.000698
      4.64703     -4.82796     -1.27558         0.011394      0.018570     -0.000062
      4.64703     -4.82796     -6.37789         0.011292      0.019052      0.000295
     -2.78743     -4.82796     -1.27558         0.008605      0.021387     -0.002105
     -2.78743     -4.82796     -6.37789         0.008535      0.020506      0.000945
      0.92980     -1.61046     -1.27558         0.011010     -0.016906      0.000201
      0.92980     -1.61046     -6.37789         0.011555     -0.017068      0.000136
      4.64703     -8.04889     -1.27558         0.007068     -0.019882      0.001453
      4.64703     -8.04889     -6.37789         0.010291     -0.020484      0.001546
     -2.78743     -8.04889     -1.27558         0.003573     -0.016249      0.003516
     -2.78743     -8.04889     -6.37789         0.007229     -0.018929      0.004493
      2.78743     -4.82796     -3.82673        -0.011402      0.016934      0.000972
      2.78743     -4.82796     -8.92905        -0.010879      0.017256     -0.000353
     -4.64703     -4.82796     -3.82673        -0.013336      0.019005     -0.000210
     -4.64703     -4.82796     -8.92905        -0.012775      0.018653      0.000849
     -0.92980    -11.26639     -3.82673        -0.008400      0.023173      0.002246
     -0.92980    -11.26639     -8.92905        -0.013787      0.019828      0.004859
      2.78743     -8.04889     -3.82673        -0.012694     -0.020857      0.002992
      2.78743     -8.04889     -8.92905        -0.018468     -0.017809      0.002626
     -4.64703     -8.04889     -3.82673        -0.010551     -0.018298      0.000293
     -4.64703     -8.04889     -8.92905        -0.014345     -0.018342      0.003309
     -0.92980     -1.61046     -3.82673        -0.010498     -0.018730     -0.000288
     -0.92980     -1.61046     -8.92905        -0.010562     -0.019091      0.000230
      1.85763     -6.43843     -1.27558        -0.024635      0.004444      0.000957
      1.85763     -6.43843     -6.37789        -0.019480      0.000404      0.001393
     -5.57683     -6.43843     -1.27558        -0.021366      0.001469     -0.000748
     -5.57683     -6.43843     -6.37789        -0.022519      0.001531      0.000493
      9.29208     -6.43843     -1.27558        -0.021350      0.001734      0.001566
      9.29208     -6.43843     -6.37789        -0.022223     -0.000543      0.000358
 -----------------------------------------------------------------------------------
    total drift:                               -0.000127     -0.000152      0.000228
```

## Frequencies at the wave vectors that the supercell holds, in THz

(0.000, 0.333, −0.333): 3.09 3.60 3.60 3.78 3.78 3.85 4.24 4.24 5.15 5.34 5.34 5.67 6.35 6.49 6.49 6.69 6.85 6.85 6.86 6.86 7.07 7.07 7.34 7.39 7.77 7.77 8.24 8.66 9.01 9.28 9.28 10.06 10.06 10.25 10.25 10.31 10.57 10.58 11.09 11.09 11.68 11.68 12.09 12.30 12.30 12.94 13.18 13.18

(0.500, 0.333, −0.333): 4.21 4.21 4.21 4.21 5.20 5.20 5.71 5.71 5.71 5.71 5.87 5.87 5.98 5.98 6.14 6.14 6.14 6.14 6.31 6.31 7.03 7.03 7.03 7.03 8.53 8.53 8.53 8.53 8.61 8.61 9.12 9.12 9.12 9.12 9.51 9.51 10.60 10.60 11.36 11.36 11.36 11.36 12.58 12.58 12.58 12.58 12.59 12.59

(0.500, 0.000, 0.000): 4.25 4.25 4.25 4.25 5.54 5.54 5.57 5.57 5.57 5.57 5.65 5.65 6.00 6.00 6.00 6.00 6.61 6.61 6.67 6.67 6.67 6.67 7.32 7.32 8.10 8.10 8.10 8.10 8.72 8.72 9.16 9.16 9.40 9.40 9.40 9.40 10.71 10.71 11.63 11.63 11.63 11.63 12.31 12.31 12.31 12.31 12.99 12.99
